# The study of a defect in HSE06 for F1-1: CsAl3HgH12

Its self-consistent runs, the preliminary ones and those for corrections included. Energies and band edges depend on the cutoff and k-points, and different programs and functionals share no zero. A gap that is reported also takes in k-points off these meshes
| Program | Functional | Cutoff (eV) | Cell | Å³/atom | k-points | Energy (eV) | Band edges on its mesh (eV) | Pressure (GPa) | Largest force (eV/Å) |
| --- | --- | --- | --- | --- | --- | --- | --- | --- | --- |
| Our DFT code | r2scan+rvv10 | 500 | Cs2Hg2Al6H24 | 12.376 | 14 | −42642.21901 | 2.6875 5.7186 | −0.008 | 0.0752 |
| Our DFT code | r2scan+rvv10 | 500 | Cs2Hg2Al6H24 | 12.367 | 14 | −42642.22652 | 2.7399 5.6606 | 0.005 | 0.0084 |
| Our DFT code | r2scan+rvv10 | 500 | Cs2Hg2Al6H24 | 12.367 | 50 | −42642.22717 | 2.7400 5.6519 | 0.003 | 0.0085 |
| Our DFT code | r2scan (the frozen core as stored) | 500 | Cs2Hg2Al6H24 | 12.367 | 14 | −42656.46709 | 2.7450 5.7076 | 0.402 | 0.0770 |
| Our DFT code | r2scan (the frozen core as stored) | 500 | Cs2Hg2Al6H24 | 12.367 | 50 | −42656.46772 | 2.7450 5.6989 | 0.400 | 0.0772 |
| Our DFT code | r2scan (the frozen core as stored) | 500 | Cs2Hg2Al6H24 | 12.367 | 50 | −42656.46772 | 2.7450 5.6989 |  |  |
| Our DFT code | hse06 (the frozen core as stored) | 500 | Cs2Hg2Al6H24 | 12.367 | 14 | −42596.39902 | 2.5505 5.7848 |  |  |
| Our DFT code | r2scan (the frozen core as stored) | 500 | Cs2Hg2Al6H24 | 12.367 | 26 | −42656.46776 | 2.7450 5.7202 | 0.400 | 0.0772 |
| VASP | r2scan | 330 | Cs2Hg2Al6H24 | 12.367 | 26 | −275.68814 |  | −0.758 | 0.0286 |
| VASP | r2scan+rvv10 | 330 | Cs2Hg2Al6H24 | 12.367 | 26 | −272.99437 |  | −1.205 | 0.0477 |
| Our DFT code | r2scan | 500 | Cs2Hg2Al6H24 | 12.367 | 14 | −42656.48897 | 2.7488 5.7119 | 0.489 | 0.0767 |
| Our DFT code | r2scan | 500 | Cs2Hg2Al6H24 | 12.367 | 50 | −42656.48960 | 2.7488 5.7032 | 0.488 | 0.0769 |
| Our DFT code | r2scan | 500 | Cs2Hg2Al6H24 | 12.367 | 14 | −42656.48897 | 2.7488 5.7119 |  |  |
| Our DFT code | r2scan | 500 | Cs2Hg2Al6H24 | 12.367 | 23 | −42656.48953 | 2.7488 5.7235 |  |  |

Its other runs
| Program | Run | Functional | Cutoff or basis | Atoms | k-mesh | Charge | Energy (eV) | Levels round the gap (eV) |
| --- | --- | --- | --- | --- | --- | --- | --- | --- |
| VASP | supercell | pbesol | 300 eV | 68 | one point |  | −215.69290 | 0.119 0.318 3.091 3.504 |
| VASP | supercell | pbesol | 300 eV | 68 | one point | -1 | −213.06637 | 0.521 3.225 3.540 3.683 |
| VASP | supercell | pbesol | 300 eV | 68 | one point | -1 | −212.87463 | 0.585 3.316 3.598 3.713 |
| VASP | supercell | pbesol | 300 eV | 68 | one point | +1 | −219.84243 | 0.200 0.389 3.506 3.658 |
| VASP | supercell | pbesol | 300 eV | 68 | one point | +1 | −219.83913 | 0.201 0.389 3.511 3.662 |
| VASP | supercell | pbesol | 300 eV | 68 | one point | +1 | −219.84392 | 0.202 0.390 3.510 3.657 |
| VASP | supercell | pbesol | 300 eV | 68 | one point |  | −216.46122 | 0.476 3.344 3.593 3.715; 0.176 0.551 3.606 3.675 |
| VASP | supercell | pbesol | 300 eV | 68 | one point |  | −216.46384 | 0.480 3.334 3.592 3.717; 0.178 0.555 3.599 3.673 |
| VASP | supercell | r2scan+rvv10 | 330 eV | 68 | one point |  | −545.80658 | −0.183 0.041 3.359 3.731 |
| VASP | supercell | r2scan+rvv10 | 330 eV | 68 | one point | +1 | −525.21314 | −0.100 0.091 3.762 3.898 |
| VASP | supercell distorted for a carrier | pbesol | 300 eV | 68 | one point | +1 | −218.07295 | 0.250 0.374 3.258 3.604 |
| VASP | supercell distorted for a carrier | pbesol | 300 eV | 68 | one point | +1 | −219.08698 | 0.235 0.349 3.253 3.616 |
| VASP | supercell distorted for a carrier | pbesol | 300 eV | 68 | one point | +1 | −219.70386 | 0.241 0.351 3.249 3.616 |
| VASP | supercell distorted for a carrier | pbesol | 300 eV | 68 | one point | +1 | −219.70392 | 0.246 0.354 3.263 3.623 |
| VASP | supercell | pbesol | 300 eV | 68 | one point |  | −215.68702 | 0.120 0.321 3.091 3.505 |
| VASP | supercell | hse06 | 330 eV | 68 | one point | +1 | −251.00615 | −0.478 −0.140 3.936 4.100 |
| VASP | supercell | hse06 | 330 eV | 68 | one point |  | −246.78103 | −0.536 −0.150 3.522 3.938 |
| VASP | supercell | hse06 | 330 eV | 68 | one point |  | −247.41549 | 0.076 3.297 4.057 4.201; −0.492 0.237 4.092 4.170 |
